# Inelastic neutron scattering: Fe5Pd4O2F14, polymorph S4

The nominal charges in Fe5Pd4O2F14 are Fe +2, Pd +2, O -2 and F -1.

Inelastic neutron scattering of polymorph S4: peaks of a powder's coherent one-phonon spectrum at 20 K, from the learned potential's phonons, averaged over Q from 2 to 10 1/Å
A peak is a bin, 1.07 meV wide, that stands over three combined standard errors above the dip between it and any higher one. The search starts after the first bin that lies wholly above 0.1 THz, and at most the ten highest are listed.
| Energy (meV) | THz | S (fm² per meV and atom) | Standard error of S over ten batches of directions |
| --- | --- | --- | --- |
| 9.1 | 2.20 | 0.1812 | ±0.0050 |
| 11.3 | 2.72 | 0.1565 | ±0.0039 |
| 19.8 | 4.79 | 0.1041 | ±0.0011 |
| 23.0 | 5.57 | 0.1013 | ±0.0015 |
| 35.9 | 8.68 | 0.0457 | ±0.0011 |
| 42.3 | 10.23 | 0.0346 | ±0.0007 |
| 46.6 | 11.27 | 0.0326 | ±0.0010 |
| 53.0 | 12.83 | 0.0240 | ±0.0009 |
| 57.3 | 13.86 | 0.0405 | ±0.0008 |
| 65.9 | 15.94 | 0.0377 | ±0.0006 |

Limits and warnings
The bars cover the sampling alone. Incoherent scattering, absorption, scattering by several phonons and the modes' widths are left out, as is which Q and E an instrument can reach.
For these phonons DFT's structure of S4 was relaxed afresh in the learned potential, which changed it by −0.3% in volume and up to 0.84 Å in an atom's place. The phonons are those of the result, which can differ from the search's structure too.
No separate long-range electric term is added to the phonons, so the splitting of longitudinal from transverse optical modes is missing at Γ and rough near it.
The potential has no spins, and magnetic scattering is left out.

Wall time and hardware
The phonons, the pair distributions and the neutron spectra together, in the learned potential, for S4 (50 atoms in the cell): 106 s on one H100 and 20 CPU cores, both shared with up to five other calculations.


Relaxed in the learned potential, S4 has the same structure as S1 and S3, with no atom over 0.01 Å from its counterpart. So these
  values are that one structure's, and can't tell those polymorphs apart.